# Thermal expansion and heat capacity: CsPoF3, polymorph S58

The nominal charges in CsPoF3 are Cs +1, Po +2 and F -1.

The potential here is PET-MAD (pet-mad-s v1.6.0), an open one that learned r²SCAN and covers these elements. It has no spin–orbit coupling, and no bar covers that. Po is given a mass of 208.98, and the heat and damage of radioactive decay are left out.

## Polymorph S58

The structure (P1, 20 atoms) was taken from DFT and relaxed again in PET-MAD, since phonons need a structure at rest in the forces that are used. Its volume went from 22.459 to 23.947 Å³ per atom, a change of 6.6%, and the furthest that an atom moved within the cell was 0.430 Å. The conventional cell is then a = 4.539, b = 6.685 and c = 15.866 Å, with α = 84.3°, β = 89.4° and γ = 90.0°.

The force constants come from moving each of the 20 atoms of the primitive cell by ±0.02 Å along three axes, in a supercell of 220 atoms whose shortest repeat is 18.4 Å. On a mesh of 16×12×4 wave vectors, which avoids Γ, the frequencies reach 15.88 THz and average 5.11 THz. As interpolated, the lowest is imaginary, at 0.46i THz, and the 0.30% of the modes that are imaginary or under 0.1 THz are left out of every sum.

The softest interpolated modes were calculated again in supercells that hold their wave vectors, which are given in the conventional cell's reciprocal axes.

| q | Atoms in the supercell | Lowest mode as interpolated (THz) | Calculated directly (THz) |
| --- | --- | --- | --- |
| (−1/2, −1/2, 1/2) | 40 | 0.50i | 0.24 |

The harmonic modes give the following.

| T (K) | Heat capacity at a fixed cell (J/(K mol of atoms)) | Vibrational entropy (J/(K mol of atoms)) |
| --- | --- | --- |
| 50 | 10.81 | 8.96 |
| 100 | 16.34 | 18.38 |
| 150 | 19.28 | 25.62 |
| 200 | 21.04 | 31.43 |
| 250 | 22.14 | 36.25 |
| 300 | 22.85 | 40.36 |
| 350 | 23.32 | 43.92 |
| 400 | 23.65 | 47.05 |
| 450 | 23.89 | 49.85 |
| 500 | 24.06 | 52.38 |
| 600 | 24.30 | 56.79 |
| 700 | 24.45 | 60.55 |
| 800 | 24.54 | 63.82 |
| 900 | 24.61 | 66.71 |
| 1000 | 24.66 | 69.31 |

As a test, six supercells were drawn from the harmonic phonons' own distribution of displacements, with zero-point motion. This is the rms force that the harmonic constants miss in them, as a share of the whole, at the first of 100, 300 and 600 K where it passes 40%. A large share need not shift an element's mean frequency much.

| T (K) | All atoms of S58 | F | Cs | Po |
| --- | --- | --- | --- | --- |
| 100 | 29% | 31% | 41% | 25% |
| 300 | 65% | 70% | 80% | 47% |

Polymorph S58's thermal expansion couldn't be calculated. To first order, warming to 300 K would strain it by 1.2% in the mean and 3.2% along one direction, and that theory is used only up to 1.7% and 3%. On the 16×12×4 mesh that gives the expansion, which can miss softer modes between its points, its lowest interpolated branch reaches 0.46i THz, and so soft a branch can make the strains from warming far too large. For these phonons DFT's structure of S58 was relaxed afresh in PET-MAD, which changed it by 6.6% in volume and up to 0.43 Å in an atom's place. The phonons are those of the result, which can differ from the search's structure too. With the force constants interpolated between the supercell's own wave vectors, S58 has imaginary modes down to 0.50i THz, which are left out of any sum that meets them. At q = (−1/2, −1/2, 1/2) in the conventional cell's reciprocal axes, interpolation gives 0.50i THz, and a supercell that holds that wave vector gives 0.24 THz. So that mode is an artefact of the interpolation. False softness tends to overstate the atoms' thermal motion, and makes other values that hang on the lowest modes less sure. In S58 65% of the rms force at 300 K isn't harmonic, so its values at that temperature and above are rough. For Cs in S58 41% of the rms force isn't harmonic at 100 K, so that element's motion is rough from there. No separate long-range electric term is added to the phonons, so the splitting of longitudinal from transverse optical modes is missing at Γ and rough near it. Values above room temperature assume that the phase survives.


